# A search for the whole electrode reaction for F3-1: Zn5SbSe4SCl3

Its self-consistent runs, the preliminary ones and those for corrections included. Energies and band edges depend on the cutoff and k-points, and different programs and functionals share no zero
| Program | Functional | Cutoff (eV) | Cell | Å³/atom | k-points | Energy (eV) | Pressure (GPa) | Largest force (eV/Å) |
| --- | --- | --- | --- | --- | --- | --- | --- | --- |
| VASP | r2scan+rvv10 (spin) | 500 | Zn2Cl4 | 25.103 | 9 | −48.35465 |  | 0.0383 |
| VASP | r2scan+rvv10 | 600 | Zn2Cl4 | 23.543 | 6 | −48.38713 | 0.011 | 0.0022 |
| VASP | r2scan+rvv10 | 600 | Zn2Cl4 | 23.543 | 24 | −48.38867 | 0.083 | 0.0031 |
| VASP | r2scan+rvv10 (spin) | 500 | Zn1S1 | 19.557 | 10 | −18.26099 |  | 0.0000 |
| VASP | r2scan+rvv10 | 600 | Zn1S1 | 19.424 | 8 | −18.22791 | 0.002 | 0.0000 |
| VASP | r2scan+rvv10 | 600 | Zn1S1 | 19.424 | 29 | −18.27162 | −0.168 | 0.0000 |
| VASP | r2scan+rvv10 (spin) | 500 | Sb8Se12 | 29.116 | 8 | −378.35969 |  | 0.1003 |
| VASP | r2scan+rvv10 | 600 | Sb8Se12 | 28.109 | 4 | −378.30953 | −0.009 | 0.0081 |
| VASP | r2scan+rvv10 | 600 | Sb8Se12 | 28.109 | 15 | −378.35303 | −0.016 | 0.0718 |
| VASP | r2scan+rvv10 (spin) | 500 | Zn1Se1 | 22.706 | 10 | −24.29481 |  | 0.0000 |
| VASP | r2scan+rvv10 | 600 | Zn1Se1 | 22.578 | 8 | −24.25036 | −0.082 | 0.0000 |
| VASP | r2scan+rvv10 | 600 | Zn1Se1 | 22.578 | 22 | −24.31067 | −0.238 | 0.0000 |
| VASP | r2scan+rvv10 (spin) | 500 | Li1Cl1 | 16.998 | 10 | −14.03082 |  | 0.0000 |
| VASP | r2scan+rvv10 | 600 | Li1Cl1 | 16.451 | 10 | −14.03993 | −0.006 | 0.0000 |
| VASP | r2scan+rvv10 | 600 | Li1Cl1 | 16.451 | 35 | −14.04104 | 0.012 | 0.0000 |
| VASP | r2scan+rvv10 (spin) | 500 | Li2S1 | 15.193 | 10 | −20.48585 |  | 0.0000 |
| VASP | r2scan+rvv10 | 600 | Li2S1 | 15.218 | 8 | −20.48852 | 0.004 | 0.0000 |
| VASP | r2scan+rvv10 | 600 | Li2S1 | 15.218 | 22 | −20.49586 | −0.152 | 0.0000 |
| VASP | r2scan+rvv10 (spin) | 500 | Li6Sb2 | 19.622 | 8 | −80.78822 |  | 0.0083 |
| VASP | r2scan+rvv10 | 600 | Li6Sb2 | 19.626 | 8 | −80.82006 | −0.002 | 0.0026 |
| VASP | r2scan+rvv10 | 600 | Li6Sb2 | 19.626 | 24 | −80.86801 | −0.195 | 0.0036 |
| VASP | r2scan+rvv10 (spin) | 500 | Li2Se1 | 17.959 | 10 | −26.54861 |  | 0.0000 |
| VASP | r2scan+rvv10 | 600 | Li2Se1 | 17.710 | 8 | −26.54874 | −0.004 | 0.0000 |
| VASP | r2scan+rvv10 | 600 | Li2Se1 | 17.710 | 20 | −26.55889 | −0.231 | 0.0000 |
| VASP | r2scan+rvv10 (spin) | 500 | Li2Zn2 | 14.240 | 10 | −25.86136 |  | 0.0000 |
| VASP | r2scan+rvv10 | 600 | Li2Zn2 | 14.127 | 10 | −25.86707 | 0.001 | 0.0000 |
| VASP | r2scan+rvv10 (spin) | 500 | Li2Zn2 | 14.127 | 22 | −25.86771 |  | 0.0000 |
| VASP | r2scan+rvv10 | 500 | Li2Zn2 | 14.127 | 22 | −25.86771 |  | 0.0000 |
| VASP | r2scan+rvv10 | 600 | Li2Zn2 | 14.127 | 73 | −25.89588 | −0.265 | 0.0000 |
